# Phonons of F2-1 in DFT: Cs16ScGaFeCoH28

Calculated with VASP (r²SCAN+rVV10) and phonopy.

## The displacements

| Run | Atom | Displacement (Å) | Energy above the undisplaced cell (meV) | Restoring force over displacement (eV/Å²) | Electronic steps |
| --- | --- | --- | --- | --- | --- |
| 1 | H 1 | 0.0200 0.0001 0.0000 | 0.49 | 2.009 | 34 |
| 2 | H 1 | 0.0066 0.0189 0.0000 | 1.68 | 6.303 | 31 |
| 3 | H 1 | 0.0042 0.0084 0.0177 | 0.36 | 1.766 | 29 |
| 4 | H 2 | 0.0200 0.0001 0.0000 | 0.74 | 5.632 | 32 |
| 5 | H 2 | 0.0066 0.0189 0.0000 | 0.86 | 6.363 | 35 |
| 6 | H 2 | 0.0042 0.0084 0.0177 | 1.07 | 7.672 | 31 |
| 7 | H 3 | 0.0200 0.0001 0.0000 | 0.16 | 0.622 | 29 |
| 8 | H 3 | 0.0066 0.0189 0.0000 | 0.13 | 0.436 | 29 |
| 9 | H 3 | 0.0042 0.0084 0.0177 | 0.21 | 0.740 | 32 |
| 10 | H 4 | 0.0200 0.0001 0.0000 | 0.69 | 2.587 | 32 |
| 11 | H 4 | 0.0066 0.0189 0.0000 | 2.04 | 9.220 | 29 |
| 12 | H 4 | 0.0042 0.0084 0.0177 | 0.31 | 1.401 | 34 |
| 13 | H 5 | 0.0200 0.0001 0.0000 | 0.10 | 0.503 | 33 |
| 14 | H 5 | 0.0066 0.0189 0.0000 | 0.20 | 0.992 | 29 |
| 15 | H 5 | 0.0042 0.0084 0.0177 | 0.23 | 1.273 | 29 |
| 16 | H 6 | 0.0200 0.0001 0.0000 | 1.13 | 6.813 | 32 |
| 17 | H 6 | 0.0066 0.0189 0.0000 | 0.47 | 2.484 | 29 |
| 18 | H 6 | 0.0042 0.0084 0.0177 | 0.77 | 2.791 | 29 |
| 19 | H 7 | 0.0200 0.0001 0.0000 | 0.24 | 1.015 | 32 |
| 20 | H 7 | 0.0066 0.0189 0.0000 | 0.19 | 0.950 | 32 |
| 21 | H 7 | 0.0042 0.0084 0.0177 | 0.29 | 1.348 | 29 |
| 22 | H 8 | 0.0200 0.0001 0.0000 | 0.56 | 2.365 | 33 |
| 23 | H 8 | 0.0066 0.0189 0.0000 | 1.53 | 7.598 | 29 |
| 24 | H 8 | 0.0042 0.0084 0.0177 | 2.16 | 11.088 | 34 |
| 25 | H 9 | 0.0200 0.0001 0.0000 | 0.14 | 0.870 | 29 |
| 26 | H 9 | 0.0066 0.0189 0.0000 | 0.26 | 1.614 | 29 |
| 27 | H 9 | 0.0042 0.0084 0.0177 | 0.13 | 1.056 | 29 |
| 28 | H 10 | 0.0200 0.0001 0.0000 | 0.79 | 3.337 | 32 |
| 29 | H 10 | 0.0066 0.0189 0.0000 | 0.95 | 5.868 | 33 |
| 30 | H 10 | 0.0042 0.0084 0.0177 | 0.54 | 1.878 | 33 |
| 31 | H 11 | 0.0200 0.0001 0.0000 | 1.57 | 6.362 | 29 |
| 32 | H 11 | 0.0066 0.0189 0.0000 | 1.73 | 6.032 | 33 |
| 33 | H 11 | 0.0042 0.0084 0.0177 | 2.06 | 7.549 | 34 |
| 34 | H 12 | 0.0200 0.0001 0.0000 | 2.24 | 9.184 | 29 |
| 35 | H 12 | 0.0066 0.0189 0.0000 | 0.77 | 2.425 | 29 |
| 36 | H 12 | 0.0042 0.0084 0.0177 | 0.37 | 2.243 | 31 |
| 37 | H 13 | 0.0200 0.0001 0.0000 | 0.22 | 1.347 | 32 |
| 38 | H 13 | 0.0066 0.0189 0.0000 | 0.37 | 1.747 | 32 |
| 39 | H 13 | 0.0042 0.0084 0.0177 | 0.35 | 1.600 | 32 |
| 40 | H 14 | 0.0200 0.0001 0.0000 | 0.11 | 0.911 | 29 |
| 41 | H 14 | 0.0066 0.0189 0.0000 | 0.28 | 1.175 | 29 |
| 42 | H 14 | 0.0042 0.0084 0.0177 | 0.31 | 1.579 | 29 |
| 43 | H 15 | 0.0200 0.0001 0.0000 | 0.41 | 1.813 | 29 |
| 44 | H 15 | 0.0066 0.0189 0.0000 | 1.66 | 5.626 | 33 |
| 45 | H 15 | 0.0042 0.0084 0.0177 | 0.75 | 3.836 | 32 |
| 46 | H 16 | 0.0200 0.0001 0.0000 | 0.44 | 3.877 | 32 |
| 47 | H 16 | 0.0066 0.0189 0.0000 | 0.75 | 5.941 | 32 |
| 48 | H 16 | 0.0042 0.0084 0.0177 | 1.08 | 7.467 | 32 |
| 49 | H 17 | 0.0200 0.0001 0.0000 | 1.74 | 7.666 | 33 |
| 50 | H 17 | 0.0066 0.0189 0.0000 | 0.30 | 1.725 | 33 |
| 51 | H 17 | 0.0042 0.0084 0.0177 | 0.72 | 4.045 | 29 |
| 52 | H 18 | 0.0200 0.0001 0.0000 | 0.25 | 0.871 | 37 |
| 53 | H 18 | 0.0066 0.0189 0.0000 | 0.44 | 1.809 | 29 |
| 54 | H 18 | 0.0042 0.0084 0.0177 | 0.36 | 1.428 | 33 |
| 55 | H 19 | 0.0200 0.0001 0.0000 | 0.34 | 1.421 | 33 |
| 56 | H 19 | 0.0066 0.0189 0.0000 | 0.35 | 1.716 | 31 |
| 57 | H 19 | 0.0042 0.0084 0.0177 | 0.62 | 4.026 | 38 |
| 58 | H 20 | 0.0200 0.0001 0.0000 | 1.09 | 7.575 | 29 |
| 59 | H 20 | 0.0066 0.0189 0.0000 | 0.83 | 2.742 | 31 |
| 60 | H 20 | 0.0042 0.0084 0.0177 | 1.25 | 4.186 | 29 |
| 61 | H 21 | 0.0200 0.0001 0.0000 | 1.00 | 4.796 | 29 |
| 62 | H 21 | 0.0066 0.0189 0.0000 | 0.40 | 1.830 | 32 |
| 63 | H 21 | 0.0042 0.0084 0.0177 | 0.22 | 1.451 | 32 |
| 64 | H 22 | 0.0200 0.0001 0.0000 | 0.19 | 0.948 | 32 |
| 65 | H 22 | 0.0066 0.0189 0.0000 | 0.23 | 1.153 | 29 |
| 66 | H 22 | 0.0042 0.0084 0.0177 | 0.16 | 0.713 | 29 |
| 67 | H 23 | 0.0200 0.0001 0.0000 | 1.18 | 6.946 | 29 |
| 68 | H 23 | 0.0066 0.0189 0.0000 | 0.34 | 1.739 | 32 |
| 69 | H 23 | 0.0042 0.0084 0.0177 | 0.67 | 4.040 | 29 |
| 70 | H 24 | 0.0200 0.0001 0.0000 | 0.32 | 1.953 | 32 |
| 71 | H 24 | 0.0066 0.0189 0.0000 | 0.71 | 5.822 | 32 |
| 72 | H 24 | 0.0042 0.0084 0.0177 | 0.60 | 2.347 | 31 |
| 73 | H 25 | 0.0200 0.0001 0.0000 | 0.80 | 3.588 | 29 |
| 74 | H 25 | 0.0066 0.0189 0.0000 | 1.14 | 5.910 | 29 |
| 75 | H 25 | 0.0042 0.0084 0.0177 | 1.80 | 7.647 | 32 |
| 76 | H 26 | 0.0200 0.0001 0.0000 | 1.85 | 7.031 | 34 |
| 77 | H 26 | 0.0066 0.0189 0.0000 | 0.33 | 2.485 | 32 |
| 78 | H 26 | 0.0042 0.0084 0.0177 | 0.53 | 4.256 | 32 |
| 79 | H 27 | 0.0200 0.0001 0.0000 | 0.15 | 0.678 | 34 |
| 80 | H 27 | 0.0066 0.0189 0.0000 | 0.46 | 2.136 | 32 |
| 81 | H 27 | 0.0042 0.0084 0.0177 | 0.27 | 1.265 | 31 |
| 82 | H 28 | 0.0200 0.0001 0.0000 | 0.29 | 1.111 | 31 |
| 83 | H 28 | 0.0066 0.0189 0.0000 | 0.32 | 1.777 | 29 |
| 84 | H 28 | 0.0042 0.0084 0.0177 | 0.26 | 1.251 | 33 |
| 85 | Sc 29 | 0.0200 0.0001 0.0000 | 2.28 | 12.467 | 29 |
| 86 | Sc 29 | 0.0066 0.0189 0.0000 | 2.61 | 14.139 | 33 |
| 87 | Sc 29 | 0.0042 0.0084 0.0177 | 2.08 | 11.794 | 35 |
| 88 | Fe 30 | 0.0200 0.0001 0.0000 | 5.04 | 26.603 | 29 |
| 89 | Fe 30 | 0.0066 0.0189 0.0000 | 4.95 | 26.291 | 29 |
| 90 | Fe 30 | 0.0042 0.0084 0.0177 | 3.94 | 21.010 | 29 |
| 91 | Co 31 | 0.0200 0.0001 0.0000 | 5.63 | 28.788 | 30 |
| 92 | Co 31 | 0.0066 0.0189 0.0000 | 5.43 | 26.980 | 36 |
| 93 | Co 31 | 0.0042 0.0084 0.0177 | 5.64 | 28.097 | 29 |
| 94 | Ga 32 | 0.0200 0.0001 0.0000 | 3.60 | 17.229 | 29 |
| 95 | Ga 32 | 0.0066 0.0189 0.0000 | 3.36 | 17.122 | 36 |
| 96 | Ga 32 | 0.0042 0.0084 0.0177 | 3.57 | 17.039 | 29 |
| 97 | Cs 33 | 0.0200 0.0001 0.0000 | 0.16 | 1.126 | 33 |
| 98 | Cs 33 | 0.0066 0.0189 0.0000 | 0.50 | 2.240 | 30 |
| 99 | Cs 33 | 0.0042 0.0084 0.0177 | 0.49 | 1.447 | 32 |
| 100 | Cs 34 | 0.0200 0.0001 0.0000 | 0.57 | 3.010 | 34 |
| 101 | Cs 34 | 0.0066 0.0189 0.0000 | 0.53 | 2.208 | 29 |
| 102 | Cs 34 | 0.0042 0.0084 0.0177 | 0.40 | 1.854 | 32 |
| 103 | Cs 35 | 0.0200 0.0001 0.0000 | 0.32 | 1.652 | 29 |
| 104 | Cs 35 | 0.0066 0.0189 0.0000 | 0.35 | 1.479 | 33 |
| 105 | Cs 35 | 0.0042 0.0084 0.0177 | 0.46 | 2.144 | 29 |
| 106 | Cs 36 | 0.0200 0.0001 0.0000 | 0.16 | 0.950 | 29 |
| 107 | Cs 36 | 0.0066 0.0189 0.0000 | 0.23 | 1.317 | 30 |
| 108 | Cs 36 | 0.0042 0.0084 0.0177 | 0.31 | 1.365 | 34 |
| 109 | Cs 37 | 0.0200 0.0001 0.0000 | 0.49 | 2.161 | 29 |
| 110 | Cs 37 | 0.0066 0.0189 0.0000 | 0.39 | 1.999 | 32 |
| 111 | Cs 37 | 0.0042 0.0084 0.0177 | 0.38 | 1.928 | 31 |
| 112 | Cs 38 | 0.0200 0.0001 0.0000 | 0.24 | 1.636 | 32 |
| 113 | Cs 38 | 0.0066 0.0189 0.0000 | 0.25 | 1.331 | 33 |
| 114 | Cs 38 | 0.0042 0.0084 0.0177 | 0.28 | 1.720 | 29 |
| 115 | Cs 39 | 0.0200 0.0001 0.0000 | 0.43 | 1.266 | 29 |
| 116 | Cs 39 | 0.0066 0.0189 0.0000 | 0.64 | 2.753 | 32 |
| 117 | Cs 39 | 0.0042 0.0084 0.0177 | 0.43 | 2.132 | 35 |
| 118 | Cs 40 | 0.0200 0.0001 0.0000 | 0.45 | 2.494 | 29 |
| 119 | Cs 40 | 0.0066 0.0189 0.0000 | 0.29 | 1.519 | 31 |
| 120 | Cs 40 | 0.0042 0.0084 0.0177 | 0.28 | 1.577 | 30 |
| 121 | Cs 41 | 0.0200 0.0001 0.0000 | 0.41 | 2.040 | 34 |
| 122 | Cs 41 | 0.0066 0.0189 0.0000 | 0.53 | 2.784 | 29 |
| 123 | Cs 41 | 0.0042 0.0084 0.0177 | 0.20 | 1.408 | 29 |
| 124 | Cs 42 | 0.0200 0.0001 0.0000 | 0.34 | 1.752 | 29 |
| 125 | Cs 42 | 0.0066 0.0189 0.0000 | 0.31 | 1.753 | 29 |
| 126 | Cs 42 | 0.0042 0.0084 0.0177 | 0.36 | 1.686 | 30 |
| 127 | Cs 43 | 0.0200 0.0001 0.0000 | 0.39 | 1.096 | 31 |
| 128 | Cs 43 | 0.0066 0.0189 0.0000 | 0.43 | 1.851 | 29 |
| 129 | Cs 43 | 0.0042 0.0084 0.0177 | 0.38 | 2.003 | 29 |
| 130 | Cs 44 | 0.0200 0.0001 0.0000 | 0.36 | 1.530 | 33 |
| 131 | Cs 44 | 0.0066 0.0189 0.0000 | 0.43 | 1.874 | 31 |
| 132 | Cs 44 | 0.0042 0.0084 0.0177 | 0.38 | 1.806 | 29 |
| 133 | Cs 45 | 0.0200 0.0001 0.0000 | 0.31 | 0.961 | 29 |
| 134 | Cs 45 | 0.0066 0.0189 0.0000 | 0.22 | 1.102 | 33 |
| 135 | Cs 45 | 0.0042 0.0084 0.0177 | 0.39 | 1.566 | 32 |
| 136 | Cs 46 | 0.0200 0.0001 0.0000 | 0.35 | 1.683 | 29 |
| 137 | Cs 46 | 0.0066 0.0189 0.0000 | 0.23 | 1.086 | 32 |
| 138 | Cs 46 | 0.0042 0.0084 0.0177 | 0.21 | 1.083 | 31 |
| 139 | Cs 47 | 0.0200 0.0001 0.0000 | 0.35 | 1.808 | 32 |
| 140 | Cs 47 | 0.0066 0.0189 0.0000 | 0.46 | 2.696 | 32 |
| 141 | Cs 47 | 0.0042 0.0084 0.0177 | 0.47 | 2.317 | 29 |
| 142 | Cs 48 | 0.0200 0.0001 0.0000 | 0.12 | 1.472 | 29 |
| 143 | Cs 48 | 0.0066 0.0189 0.0000 | 0.11 | 1.692 | 29 |
| 144 | Cs 48 | 0.0042 0.0084 0.0177 | 0.33 | 1.319 | 40 |
| 145 | H 1 | −0.0200 −0.0001 −0.0000 | 0.31 | 1.954 | 33 |
| 146 | H 1 | −0.0066 −0.0189 −0.0000 | 0.79 | 6.038 | 32 |
| 147 | H 1 | −0.0042 −0.0084 −0.0177 | 0.34 | 1.734 | 29 |
| 148 | H 2 | −0.0200 −0.0001 −0.0000 | 1.54 | 5.758 | 31 |
| 149 | H 2 | −0.0066 −0.0189 −0.0000 | 1.76 | 6.677 | 29 |
| 150 | H 2 | −0.0042 −0.0084 −0.0177 | 2.11 | 8.220 | 32 |
| 151 | H 3 | −0.0200 −0.0001 −0.0000 | 0.09 | 0.628 | 29 |
| 152 | H 3 | −0.0066 −0.0189 −0.0000 | 0.05 | 0.451 | 29 |
| 153 | H 3 | −0.0042 −0.0084 −0.0177 | 0.09 | 0.750 | 32 |
| 154 | H 4 | −0.0200 −0.0001 −0.0000 | 0.33 | 2.526 | 32 |
| 155 | H 4 | −0.0066 −0.0189 −0.0000 | 1.76 | 9.783 | 29 |
| 156 | H 4 | −0.0042 −0.0084 −0.0177 | 0.25 | 1.411 | 32 |
| 157 | H 5 | −0.0200 −0.0001 −0.0000 | 0.10 | 0.502 | 29 |
| 158 | H 5 | −0.0066 −0.0189 −0.0000 | 0.20 | 1.000 | 32 |
| 159 | H 5 | −0.0042 −0.0084 −0.0177 | 0.28 | 1.238 | 29 |
| 160 | H 6 | −0.0200 −0.0001 −0.0000 | 1.68 | 7.223 | 31 |
| 161 | H 6 | −0.0066 −0.0189 −0.0000 | 0.48 | 2.257 | 29 |
| 162 | H 6 | −0.0042 −0.0084 −0.0177 | 0.36 | 2.772 | 29 |
| 163 | H 7 | −0.0200 −0.0001 −0.0000 | 0.17 | 1.022 | 33 |
| 164 | H 7 | −0.0066 −0.0189 −0.0000 | 0.19 | 0.956 | 32 |
| 165 | H 7 | −0.0042 −0.0084 −0.0177 | 0.25 | 1.348 | 31 |
| 166 | H 8 | −0.0200 −0.0001 −0.0000 | 0.40 | 2.431 | 29 |
| 167 | H 8 | −0.0066 −0.0189 −0.0000 | 1.44 | 7.246 | 29 |
| 168 | H 8 | −0.0042 −0.0084 −0.0177 | 2.11 | 10.278 | 48 |
| 169 | H 9 | −0.0200 −0.0001 −0.0000 | 0.22 | 0.867 | 32 |
| 170 | H 9 | −0.0066 −0.0189 −0.0000 | 0.39 | 1.617 | 30 |
| 171 | H 9 | −0.0042 −0.0084 −0.0177 | 0.29 | 1.025 | 32 |
| 172 | H 10 | −0.0200 −0.0001 −0.0000 | 0.53 | 3.321 | 29 |
| 173 | H 10 | −0.0066 −0.0189 −0.0000 | 1.43 | 6.048 | 32 |
| 174 | H 10 | −0.0042 −0.0084 −0.0177 | 0.22 | 1.899 | 29 |
| 175 | H 11 | −0.0200 −0.0001 −0.0000 | 0.94 | 6.182 | 29 |
| 176 | H 11 | −0.0066 −0.0189 −0.0000 | 0.66 | 5.884 | 31 |
| 177 | H 11 | −0.0042 −0.0084 −0.0177 | 0.87 | 7.101 | 29 |
| 178 | H 12 | −0.0200 −0.0001 −0.0000 | 1.32 | 8.563 | 29 |
| 179 | H 12 | −0.0066 −0.0189 −0.0000 | 0.23 | 2.509 | 29 |
| 180 | H 12 | −0.0042 −0.0084 −0.0177 | 0.52 | 2.213 | 29 |
| 181 | H 13 | −0.0200 −0.0001 −0.0000 | 0.31 | 1.315 | 30 |
| 182 | H 13 | −0.0066 −0.0189 −0.0000 | 0.33 | 1.747 | 32 |
| 183 | H 13 | −0.0042 −0.0084 −0.0177 | 0.29 | 1.607 | 29 |
| 184 | H 14 | −0.0200 −0.0001 −0.0000 | 0.27 | 0.934 | 33 |
| 185 | H 14 | −0.0066 −0.0189 −0.0000 | 0.20 | 1.182 | 32 |
| 186 | H 14 | −0.0042 −0.0084 −0.0177 | 0.33 | 1.569 | 32 |
| 187 | H 15 | −0.0200 −0.0001 −0.0000 | 0.32 | 1.823 | 32 |
| 188 | H 15 | −0.0066 −0.0189 −0.0000 | 0.56 | 5.477 | 29 |
| 189 | H 15 | −0.0042 −0.0084 −0.0177 | 0.79 | 3.881 | 29 |
| 190 | H 16 | −0.0200 −0.0001 −0.0000 | 1.12 | 3.895 | 31 |
| 191 | H 16 | −0.0066 −0.0189 −0.0000 | 1.66 | 6.071 | 29 |
| 192 | H 16 | −0.0042 −0.0084 −0.0177 | 2.00 | 7.977 | 29 |
| 193 | H 17 | −0.0200 −0.0001 −0.0000 | 1.26 | 7.334 | 29 |
| 194 | H 17 | −0.0066 −0.0189 −0.0000 | 0.39 | 1.726 | 29 |
| 195 | H 17 | −0.0042 −0.0084 −0.0177 | 0.90 | 4.028 | 29 |
| 196 | H 18 | −0.0200 −0.0001 −0.0000 | 0.10 | 0.875 | 29 |
| 197 | H 18 | −0.0066 −0.0189 −0.0000 | 0.29 | 1.816 | 33 |
| 198 | H 18 | −0.0042 −0.0084 −0.0177 | 0.21 | 1.434 | 30 |
| 199 | H 19 | −0.0200 −0.0001 −0.0000 | 0.23 | 1.435 | 32 |
| 200 | H 19 | −0.0066 −0.0189 −0.0000 | 0.34 | 1.704 | 32 |
| 201 | H 19 | −0.0042 −0.0084 −0.0177 | 0.96 | 3.810 | 29 |
| 202 | H 20 | −0.0200 −0.0001 −0.0000 | 2.01 | 7.896 | 31 |
| 203 | H 20 | −0.0066 −0.0189 −0.0000 | 0.30 | 2.926 | 29 |
| 204 | H 20 | −0.0042 −0.0084 −0.0177 | 0.44 | 4.209 | 29 |
| 205 | H 21 | −0.0200 −0.0001 −0.0000 | 0.98 | 5.043 | 30 |
| 206 | H 21 | −0.0066 −0.0189 −0.0000 | 0.33 | 1.828 | 32 |
| 207 | H 21 | −0.0042 −0.0084 −0.0177 | 0.35 | 1.408 | 32 |
| 208 | H 22 | −0.0200 −0.0001 −0.0000 | 0.18 | 0.947 | 33 |
| 209 | H 22 | −0.0066 −0.0189 −0.0000 | 0.23 | 1.141 | 32 |
| 210 | H 22 | −0.0042 −0.0084 −0.0177 | 0.12 | 0.694 | 34 |
| 211 | H 23 | −0.0200 −0.0001 −0.0000 | 1.66 | 7.260 | 43 |
| 212 | H 23 | −0.0066 −0.0189 −0.0000 | 0.36 | 1.765 | 29 |
| 213 | H 23 | −0.0042 −0.0084 −0.0177 | 0.95 | 4.010 | 29 |
| 214 | H 24 | −0.0200 −0.0001 −0.0000 | 0.47 | 1.967 | 34 |
| 215 | H 24 | −0.0066 −0.0189 −0.0000 | 1.67 | 6.087 | 29 |
| 216 | H 24 | −0.0042 −0.0084 −0.0177 | 0.38 | 2.388 | 35 |
| 217 | H 25 | −0.0200 −0.0001 −0.0000 | 0.65 | 3.629 | 32 |
| 218 | H 25 | −0.0066 −0.0189 −0.0000 | 1.17 | 5.617 | 29 |
| 219 | H 25 | −0.0042 −0.0084 −0.0177 | 1.15 | 7.078 | 29 |
| 220 | H 26 | −0.0200 −0.0001 −0.0000 | 0.90 | 6.703 | 32 |
| 221 | H 26 | −0.0066 −0.0189 −0.0000 | 0.66 | 2.434 | 31 |
| 222 | H 26 | −0.0042 −0.0084 −0.0177 | 1.17 | 4.240 | 32 |
| 223 | H 27 | −0.0200 −0.0001 −0.0000 | 0.12 | 0.661 | 32 |
| 224 | H 27 | −0.0066 −0.0189 −0.0000 | 0.39 | 2.126 | 30 |
| 225 | H 27 | −0.0042 −0.0084 −0.0177 | 0.24 | 1.271 | 34 |
| 226 | H 28 | −0.0200 −0.0001 −0.0000 | 0.17 | 1.140 | 29 |
| 227 | H 28 | −0.0066 −0.0189 −0.0000 | 0.39 | 1.762 | 31 |
| 228 | H 28 | −0.0042 −0.0084 −0.0177 | 0.24 | 1.257 | 29 |
| 229 | Sc 29 | −0.0200 −0.0001 −0.0000 | 2.67 | 12.342 | 31 |
| 230 | Sc 29 | −0.0066 −0.0189 −0.0000 | 3.04 | 14.144 | 32 |
| 231 | Sc 29 | −0.0042 −0.0084 −0.0177 | 2.65 | 11.897 | 33 |
| 232 | Fe 30 | −0.0200 −0.0001 −0.0000 | 5.66 | 26.808 | 31 |
| 233 | Fe 30 | −0.0066 −0.0189 −0.0000 | 5.49 | 26.026 | 30 |
| 234 | Fe 30 | −0.0042 −0.0084 −0.0177 | 4.42 | 20.807 | 29 |
| 235 | Co 31 | −0.0200 −0.0001 −0.0000 | 5.78 | 28.401 | 32 |
| 236 | Co 31 | −0.0066 −0.0189 −0.0000 | 5.36 | 26.975 | 32 |
| 237 | Co 31 | −0.0042 −0.0084 −0.0177 | 5.51 | 27.741 | 33 |
| 238 | Ga 32 | −0.0200 −0.0001 −0.0000 | 3.39 | 18.201 | 30 |
| 239 | Ga 32 | −0.0066 −0.0189 −0.0000 | 3.41 | 16.707 | 29 |
| 240 | Ga 32 | −0.0042 −0.0084 −0.0177 | 3.41 | 17.695 | 29 |
| 241 | Cs 33 | −0.0200 −0.0001 −0.0000 | 0.29 | 1.128 | 32 |
| 242 | Cs 33 | −0.0066 −0.0189 −0.0000 | 0.40 | 2.249 | 29 |
| 243 | Cs 33 | −0.0042 −0.0084 −0.0177 | 0.08 | 1.450 | 34 |
| 244 | Cs 34 | −0.0200 −0.0001 −0.0000 | 0.64 | 3.020 | 30 |
| 245 | Cs 34 | −0.0066 −0.0189 −0.0000 | 0.35 | 2.224 | 30 |
| 246 | Cs 34 | −0.0042 −0.0084 −0.0177 | 0.34 | 1.881 | 34 |
| 247 | Cs 35 | −0.0200 −0.0001 −0.0000 | 0.34 | 1.637 | 32 |
| 248 | Cs 35 | −0.0066 −0.0189 −0.0000 | 0.26 | 1.504 | 34 |
| 249 | Cs 35 | −0.0042 −0.0084 −0.0177 | 0.41 | 2.186 | 33 |
| 250 | Cs 36 | −0.0200 −0.0001 −0.0000 | 0.22 | 0.919 | 34 |
| 251 | Cs 36 | −0.0066 −0.0189 −0.0000 | 0.29 | 1.305 | 32 |
| 252 | Cs 36 | −0.0042 −0.0084 −0.0177 | 0.25 | 1.376 | 29 |
| 253 | Cs 37 | −0.0200 −0.0001 −0.0000 | 0.39 | 2.176 | 29 |
| 254 | Cs 37 | −0.0066 −0.0189 −0.0000 | 0.40 | 1.984 | 32 |
| 255 | Cs 37 | −0.0042 −0.0084 −0.0177 | 0.39 | 1.949 | 33 |
| 256 | Cs 38 | −0.0200 −0.0001 −0.0000 | 0.42 | 1.630 | 29 |
| 257 | Cs 38 | −0.0066 −0.0189 −0.0000 | 0.28 | 1.309 | 34 |
| 258 | Cs 38 | −0.0042 −0.0084 −0.0177 | 0.41 | 1.739 | 29 |
| 259 | Cs 39 | −0.0200 −0.0001 −0.0000 | 0.07 | 1.244 | 33 |
| 260 | Cs 39 | −0.0066 −0.0189 −0.0000 | 0.46 | 2.744 | 33 |
| 261 | Cs 39 | −0.0042 −0.0084 −0.0177 | 0.43 | 2.148 | 29 |
| 262 | Cs 40 | −0.0200 −0.0001 −0.0000 | 0.56 | 2.512 | 32 |
| 263 | Cs 40 | −0.0066 −0.0189 −0.0000 | 0.31 | 1.517 | 32 |
| 264 | Cs 40 | −0.0042 −0.0084 −0.0177 | 0.35 | 1.533 | 29 |
| 265 | Cs 41 | −0.0200 −0.0001 −0.0000 | 0.41 | 2.069 | 29 |
| 266 | Cs 41 | −0.0066 −0.0189 −0.0000 | 0.58 | 2.776 | 31 |
| 267 | Cs 41 | −0.0042 −0.0084 −0.0177 | 0.37 | 1.414 | 34 |
| 268 | Cs 42 | −0.0200 −0.0001 −0.0000 | 0.37 | 1.773 | 29 |
| 269 | Cs 42 | −0.0066 −0.0189 −0.0000 | 0.38 | 1.709 | 33 |
| 270 | Cs 42 | −0.0042 −0.0084 −0.0177 | 0.32 | 1.664 | 29 |
| 271 | Cs 43 | −0.0200 −0.0001 −0.0000 | 0.04 | 1.060 | 30 |
| 272 | Cs 43 | −0.0066 −0.0189 −0.0000 | 0.32 | 1.873 | 29 |
| 273 | Cs 43 | −0.0042 −0.0084 −0.0177 | 0.42 | 2.010 | 29 |
| 274 | Cs 44 | −0.0200 −0.0001 −0.0000 | 0.25 | 1.496 | 42 |
| 275 | Cs 44 | −0.0066 −0.0189 −0.0000 | 0.33 | 1.896 | 29 |
| 276 | Cs 44 | −0.0042 −0.0084 −0.0177 | 0.34 | 1.800 | 32 |
| 277 | Cs 45 | −0.0200 −0.0001 −0.0000 | 0.07 | 0.958 | 34 |
| 278 | Cs 45 | −0.0066 −0.0189 −0.0000 | 0.23 | 1.113 | 31 |
| 279 | Cs 45 | −0.0042 −0.0084 −0.0177 | 0.25 | 1.601 | 32 |
| 280 | Cs 46 | −0.0200 −0.0001 −0.0000 | 0.33 | 1.677 | 32 |
| 281 | Cs 46 | −0.0066 −0.0189 −0.0000 | 0.21 | 1.115 | 29 |
| 282 | Cs 46 | −0.0042 −0.0084 −0.0177 | 0.22 | 1.083 | 34 |
| 283 | Cs 47 | −0.0200 −0.0001 −0.0000 | 0.37 | 1.800 | 32 |
| 284 | Cs 47 | −0.0066 −0.0189 −0.0000 | 0.61 | 2.703 | 34 |
| 285 | Cs 47 | −0.0042 −0.0084 −0.0177 | 0.47 | 2.377 | 33 |
| 286 | Cs 48 | −0.0200 −0.0001 −0.0000 | 0.48 | 1.492 | 29 |
| 287 | Cs 48 | −0.0066 −0.0189 −0.0000 | 0.61 | 1.679 | 40 |
| 288 | Cs 48 | −0.0042 −0.0084 −0.0177 | 0.24 | 1.301 | 29 |

## The run that the report quotes

```
DAV:  24    -0.582740650279E+03   -0.85598E-04   -0.17009E-03  8520   0.167E-01    0.329E-02
DAV:  25    -0.582740708408E+03   -0.58129E-04   -0.69298E-04  8310   0.103E-01    0.257E-02
DAV:  26    -0.582740741187E+03   -0.32779E-04   -0.11367E-03  7860   0.135E-01    0.207E-02
DAV:  27    -0.582740757159E+03   -0.15972E-04   -0.10877E-03  8325   0.131E-01    0.148E-02
DAV:  28    -0.582740783620E+03   -0.26461E-04   -0.17488E-04  7845   0.542E-02    0.115E-02
DAV:  29    -0.582740790165E+03   -0.65454E-05   -0.12199E-05  7005   0.190E-02    0.997E-03
DAV:  30    -0.582740789788E+03    0.37784E-06   -0.51341E-06  5895   0.168E-02
   1 F= -.58274079E+03 E0= -.58274079E+03  d E =-.296925E-18  mag=     1.0000
```

```
  FREE ENERGIE OF THE ION-ELECTRON SYSTEM (eV)
  ---------------------------------------------------
  free  energy   TOTEN  =      -582.74078979 eV

  energy  without entropy=     -582.74078979  energy(sigma->0) =     -582.74078979
 POSITION                                       TOTAL-FORCE (eV/Angst)
 -----------------------------------------------------------------------------------
      3.96892      9.72126      0.63410        -0.004636     -0.020829      0.010019
      2.43519      5.66251      0.70705         0.124716      0.066425      0.066648
      9.52346     11.66819      2.09723        -0.000998     -0.002118     -0.002053
      8.68772      7.45037      4.61725        -0.008629     -0.006139      0.003265
      7.10994     12.37124      6.49792         0.000345      0.000044      0.000612
      3.73277      5.04280      9.46716         0.012393     -0.003777     -0.013579
      6.43241      6.57942      0.96109        -0.000611      0.000694     -0.001025
      7.63413      5.09220      4.36939        -0.004186     -0.000090      0.002341
     11.30093     14.17745      8.91905         0.002357      0.001647      0.002599
     11.90634      6.59149      9.54520        -0.005290      0.014918     -0.014746
     12.80291      9.02651      9.51591         0.086104      0.014415      0.031569
      8.40652      0.41248      0.58049        -0.021705     -0.007108      0.013202
      9.93421      2.79568      4.03094         0.002025     -0.001759     -0.001951
     11.91380     10.93492      6.24741         0.004162     -0.003176      0.001998
      1.51333      3.64278      0.93433         0.033305     -0.030682      0.016690
      0.73840      1.12023      0.84350         0.017216      0.018524      0.012356
      6.94382      6.59835      6.35827        -0.010795      0.005864      0.004712
      6.19167      9.89051      3.93651        -0.003690     -0.002575     -0.002239
      4.23924      7.09685      7.79924        -0.001082      0.000379      0.010886
      5.11011      9.07733      9.61657         0.154640     -0.069470     -0.078726
      5.79399      6.61915     10.31796        -0.001248     -0.003178      0.002710
      8.70372      9.08577      8.35560         0.001094      0.000370     -0.001570
      9.33924      5.59497      6.27352         0.011629     -0.003970      0.006985
     13.85756     10.96963      9.35217         0.050067      0.022996     -0.018557
     15.23899     15.14696      9.34906        -0.002398      0.002413     -0.016622
     10.24359      5.56308      0.63264         0.097937     -0.028575     -0.031949
     11.90547      8.22356      3.83282        -0.000112     -0.001699     -0.000362
      3.99834      4.48913      4.01908        -0.003096      0.003243     -0.000889
      4.01059      7.20866      9.76657         0.017704      0.001906      0.008889
     12.25838      5.21356     10.31286         0.012508      0.012419      0.007062
     13.87650      9.81342     10.36862        -0.570089      0.011141      0.001824
      8.13850      6.18202      5.40332        -0.008911      0.006707     -0.007620
      5.09401      7.16407      3.53568         0.003982     -0.003838     -0.010306
      4.76842      3.96007      1.03150         0.007541     -0.007332      0.002094
      6.79628     12.28802      9.45991         0.002938     -0.002239     -0.001999
      4.98778      4.20945      6.89786         0.001497      0.000917     -0.002886
     10.80340     11.21615      9.02370         0.004145     -0.002038      0.003040
     11.45752      7.95215      6.86352         0.004984     -0.001762      0.002386
     13.08634     10.85920      3.45336        -0.008602     -0.001621      0.002649
      8.42701      3.33545      1.59794         0.006759      0.001360      0.000539
      2.74021      1.88636      3.36683         0.000972      0.002596      0.003142
      7.03000      9.75542      0.96464         0.000582      0.002533     -0.002364
      5.88900      9.43728      6.92504        -0.008357      0.000482      0.004339
      8.62917      6.05922      9.29767        -0.002972     -0.001623      0.000136
     13.62986     13.38596      6.92389        -0.004824      0.002354     -0.004031
      9.20250     10.44532      4.94860        -0.000639     -0.000914      0.000785
     11.08980      5.44789      3.47194         0.001693      0.003311     -0.002275
     10.93638      8.60792      0.88901         0.009574      0.008855     -0.007730
 -----------------------------------------------------------------------------------
    total drift:                               -0.008026      0.006084      0.004555
```

## Frequencies at the wave vectors that the supercell holds, in THz

Further known sources of error: the phonons' missing dipole–dipole term.
